# Charges and bonding: TlPPo3, polymorph S4

Calculated with VASP (r²SCAN+rVV10 and r²SCAN).

The nominal charges in TlPPo3 are Tl +1, P +5 and Po -2.

Charges and bonding of TlPPo3 in polymorph S4
Structure: S4 (P1), 40 atoms
Method: Bader basins of the density in r²SCAN with rVV10, by critic2

Bader charges (e) and basin volumes (Å³), as each element's mean (± is the change with lighter settings, and at least 0.01)
Tl: +0.39 ± 0.01, nominal charge +1, volume 34.8, sites from +0.33 to +0.45
Po: -0.06 ± 0.01, nominal charge -2, volume 40.0, sites from -0.21 to +0.09
P: -0.19 ± 0.01, nominal charge +5, volume 21.9, sites from -0.22 to -0.15
Nominal charges are assumed with the formula, for every polymorph alike, and need not be this structure's oxidation states

Hirshfeld charges (e), as each element's mean
Tl +0.10, Po -0.02, P -0.05

Least density on the line between neighbours (e/Å³), as a mean, with their mean distance and the ELF there
P–P: 0.83 at 2.17 Å, ELF 0.89
Po–P: 0.32 at 2.87 Å, ELF 0.48
Po–Po: 0.22 at 3.28 Å, ELF 0.40
Tl–P: 0.18 at 3.12 Å, ELF 0.23
Tl–Po: 0.11 at 3.62 Å, ELF 0.16
Tl–Tl: 0.08 at 3.64 Å, ELF 0.09

Range of the smooth density's electrostatic energy at the nuclei, among each element's sites (eV; not core levels: no exchange, correlation or one-centre terms)
Tl 0.52, Po 0.84, P 0.53

Wall time and hardware
Rough PBE steps, only to start the orbitals (for the charges), in VASP at 600 eV, 40 atoms of S4 (P1), 16 k-points, 332 bands: 1996 s on 16 CPU cores (AMD EPYC)
r²SCAN+rVV10, self-consistent (for the charges), in VASP at 600 eV, 40 atoms of S4 (P1), 16 k-points, 332 bands: 2357 s on 16 CPU cores (AMD EPYC)
r²SCAN+rVV10, ELF of converged orbitals (for the charges), in VASP at 600 eV, 40 atoms of S4 (P1), 16 k-points, 332 bands: 41 s on 16 CPU cores (AMD EPYC)
Rough PBE steps, only to start the orbitals (for the charges' error bars), in VASP at 500 eV, 40 atoms of S4 (P1), 12 k-points, 332 bands: 945 s on 16 CPU cores (AMD EPYC)
r²SCAN, self-consistent (for the charges' error bars), in VASP at 500 eV, 40 atoms of S4 (P1), 12 k-points, 332 bands: 1191 s on 16 CPU cores (AMD EPYC)
Bader basins in critic2, 40 atoms of S4 (P1), grid 96×192×240: 17.1 s with 16 CPU threads (AMD EPYC)
Hirshfeld charges in critic2, 40 atoms of S4 (P1), grid 96×192×240: 27.0 s with 16 CPU threads (AMD EPYC)
